# More states and competing phases in DFT: K2Ti3Al4SN8

DFT here is VASP in r²SCAN+rVV10.

Ti3N4, as DFT relaxed it:
C2/m; a 9.822, b 2.969, c 5.228, α 90.0, β 104.1, γ 90.0
Ti 2a 0.000 0.000 0.000
Ti 4i 0.770 0.000 0.273
N 4i 0.620 0.000 0.885
N 4i 0.851 0.000 0.653
Ti has 6 N at 1.95–2.20 Å; Ti–Ti contacts of 2.90–2.97 Å.

The relaxation of Ti3N4 on the coarser k-mesh, printed by the script:
step  energy/eV  volume/Å³  force/(eV/Å)  pressure/GPa  cycles
   1  -92.62065     73.628        0.0825         0.685      10
   2  -92.62203      73.94        0.0129        -0.034      13

VASP's OSZICAR for Ti3N4, on the final 8×5×5 k-mesh:
       N       E                     dE             d eps       ncg     rms          rms(c)
DAV:   1    -0.935555375507E+02   -0.93556E+02   -0.51641E+00 14120   0.394E+01    0.615E+00
DAV:   2    -0.927919696693E+02    0.76357E+00   -0.45498E+00 14624   0.346E+01    0.309E+00
DAV:   3    -0.926256884952E+02    0.16628E+00   -0.61186E-01 14752   0.143E+01    0.532E-01
DAV:   4    -0.926285763996E+02   -0.28879E-02   -0.56778E-02 15496   0.280E+00    0.196E-01
DAV:   5    -0.926277844834E+02    0.79192E-03   -0.47168E-03 15328   0.103E+00    0.835E-02
DAV:   6    -0.926278019451E+02   -0.17462E-04   -0.43735E-04 14864   0.363E-01    0.517E-02
DAV:   7    -0.926278309631E+02   -0.29018E-04   -0.10885E-04 15176   0.133E-01    0.127E-02
DAV:   8    -0.926278261218E+02    0.48413E-05   -0.12315E-05 12432   0.516E-02    0.400E-03
DAV:   9    -0.926278253521E+02    0.76970E-06   -0.73873E-06 11048   0.309E-02
   1 F= -.92627825E+02 E0= -.92627825E+02  d E =-.119896E-43

KTiSN, as DFT relaxed it:
P4/nmm (origin choice 1); a 3.986, b 3.986, c 9.578, α 90.0, β 90.0, γ 90.0
K 2c 0.500 0.000 0.368
Ti 2c 0.000 0.500 0.055
S 2c 0.000 0.500 0.289
N 2a 0.000 0.000 0.000
K has 5 S at 2.92–3.28 Å; Ti has 5 S/N at 2.06–2.24 Å; Ti–Ti contacts of 3.01 Å.

The relaxation of KTiSN on the coarser k-mesh, printed by the script:
step  energy/eV  volume/Å³  force/(eV/Å)  pressure/GPa  cycles
   1  -91.98975    151.803        0.0979         0.273      10
   2  -91.98315     154.85        0.1011        -0.849      12
   3  -91.99256    152.215        0.0075         0.114      10

VASP's OSZICAR for KTiSN, on the final 6×6×3 k-mesh:
       N       E                     dE             d eps       ncg     rms          rms(c)
DAV:   1    -0.923617065377E+02   -0.92362E+02   -0.16514E+00  3232   0.151E+01    0.325E+00
DAV:   2    -0.921360140082E+02    0.22569E+00   -0.42129E-01  3512   0.151E+01    0.241E+00
DAV:   3    -0.920343725282E+02    0.10164E+00   -0.14037E-01  3464   0.787E+00    0.103E+00
DAV:   4    -0.920258997103E+02    0.84728E-02   -0.38011E-02  3600   0.165E+00    0.595E-01
DAV:   5    -0.920236230386E+02    0.22767E-02   -0.14770E-02  3384   0.816E-01    0.205E-01
DAV:   6    -0.920233868108E+02    0.23623E-03   -0.19748E-03  3368   0.504E-01    0.108E-01
DAV:   7    -0.920233432074E+02    0.43603E-04   -0.48711E-04  3344   0.237E-01    0.544E-02
DAV:   8    -0.920233435904E+02   -0.38305E-06   -0.14196E-04  3576   0.163E-01    0.332E-02
DAV:   9    -0.920233507307E+02   -0.71402E-05   -0.35191E-05  2616   0.469E-02    0.264E-02
DAV:  10    -0.920233406968E+02    0.10034E-04   -0.82579E-06  2368   0.646E-02    0.745E-03
DAV:  11    -0.920233403320E+02    0.36476E-06   -0.72802E-06  1808   0.277E-02
   1 F= -.92023340E+02 E0= -.92023340E+02  d E =-.493456E-53

KTi2Al4N7, as DFT relaxed it:
P3m1; a 3.084, b 3.084, c 18.674, α 90.0, β 90.0, γ 120.0
K 1a 0.000 0.000 0.207
Ti 1b 0.333 0.667 0.374
Ti 1c 0.667 0.333 0.515
Al 1c 0.667 0.333 0.064
Al 1b 0.333 0.667 0.932
Al 1c 0.667 0.333 0.800
Al 1b 0.333 0.667 0.667
N 1a 0.000 0.000 0.447
N 1c 0.667 0.333 0.328
N 1b 0.333 0.667 0.097
N 1c 0.667 0.333 0.961
N 1b 0.333 0.667 0.829
N 1c 0.667 0.333 0.696
N 1b 0.333 0.667 0.564
K has 6 N at 2.73–2.87 Å; Ti has 6 N at 1.98–2.24 Å; Al has 4 N at 1.86–1.93 Å.

The relaxation of KTi2Al4N7 on the coarser k-mesh, printed by the script:
step   energy/eV  volume/Å³  force/(eV/Å)  pressure/GPa  cycles
   1  -149.32459     153.69        0.1751         0.122      24
   2  -149.32656    153.764        0.0111        -0.013      16

VASP's OSZICAR for KTi2Al4N7, on the final 9×9×2 k-mesh:
       N       E                     dE             d eps       ncg     rms          rms(c)
DAV:   1    -0.153097481189E+03   -0.15310E+03   -0.34094E+00  5112   0.351E+01    0.153E+01
DAV:   2    -0.210366269447E+03   -0.57269E+02   -0.22406E+02  5384   0.125E+02    0.459E+01
DAV:   3    -0.154125228026E+03    0.56241E+02   -0.79085E+01  4916   0.583E+01    0.139E+01
DAV:   4    -0.151710726341E+03    0.24145E+01   -0.10533E+01  5240   0.255E+01    0.991E+00
DAV:   5    -0.150400894030E+03    0.13098E+01   -0.27291E+00  5416   0.126E+01    0.643E+00
DAV:   6    -0.149655297642E+03    0.74560E+00   -0.11149E+00  5512   0.103E+01    0.337E+00
DAV:   7    -0.149404088169E+03    0.25121E+00   -0.78420E-01  5328   0.795E+00    0.121E+00
DAV:   8    -0.149391474268E+03    0.12614E-01   -0.21043E-01  5136   0.341E+00    0.843E-01
DAV:   9    -0.149378708681E+03    0.12766E-01   -0.28953E-02  5040   0.221E+00    0.733E-01
DAV:  10    -0.149358741268E+03    0.19967E-01   -0.22988E-02  5192   0.310E+00    0.318E-01
DAV:  11    -0.149356083916E+03    0.26574E-02   -0.93629E-03  5096   0.745E-01    0.289E-01
DAV:  12    -0.149350864965E+03    0.52190E-02   -0.13694E-03  5288   0.594E-01    0.245E-01
DAV:  13    -0.149344458629E+03    0.64063E-02   -0.27148E-03  5168   0.926E-01    0.214E-01
DAV:  14    -0.149342856233E+03    0.16024E-02   -0.24501E-03  5056   0.408E-01    0.148E-01
DAV:  15    -0.149340964425E+03    0.18918E-02   -0.46080E-04  5232   0.413E-01    0.109E-01
DAV:  16    -0.149338817807E+03    0.21466E-02   -0.11931E-03  5080   0.699E-01    0.717E-02
DAV:  17    -0.149338520974E+03    0.29683E-03   -0.24391E-03  5016   0.395E-01    0.560E-02
DAV:  18    -0.149338556606E+03   -0.35631E-04   -0.76810E-04  4344   0.143E-01    0.536E-02
DAV:  19    -0.149338567696E+03   -0.11090E-04   -0.38402E-05  4320   0.745E-02    0.496E-02
DAV:  20    -0.149338493909E+03    0.73787E-04   -0.35419E-05  4696   0.103E-01    0.333E-02
DAV:  21    -0.149338434807E+03    0.59102E-04   -0.68651E-05  4696   0.878E-02    0.360E-02
DAV:  22    -0.149338423818E+03    0.10988E-04   -0.71373E-05  4448   0.932E-02    0.473E-02
DAV:  23    -0.149338419578E+03    0.42400E-05   -0.27562E-05  4408   0.401E-02    0.370E-02
DAV:  24    -0.149338418564E+03    0.10145E-05   -0.65856E-06  2696   0.196E-02
   1 F= -.14933842E+03 E0= -.14933842E+03  d E =-.145112E-21

K3TiAlS2N2, as DFT relaxed it:
P1; a 8.169, b 8.240, c 11.682, α 91.2, β 92.7, γ 93.5
K 0.650 0.644 0.594
K 0.686 0.173 0.485
K 0.427 0.878 0.053
K 0.587 0.260 0.999
K 0.809 0.795 0.319
K 0.322 0.044 0.308
K 0.148 0.146 0.588
K 0.188 0.680 0.486
K 0.071 0.546 0.998
K 0.927 0.943 0.072
K 0.435 0.460 0.219
K 0.946 0.383 0.244
Ti 0.792 0.011 0.767
Ti 0.412 0.905 0.753
Ti 0.293 0.512 0.753
Ti 0.907 0.405 0.736
Al 0.513 0.278 0.747
Al 0.167 0.160 0.869
Al 0.018 0.784 0.766
Al 0.668 0.643 0.870
S 0.671 0.112 0.228
S 0.205 0.210 0.063
S 0.442 0.932 0.560
S 0.400 0.389 0.578
S 0.167 0.717 0.229
S 0.702 0.620 0.064
S 0.932 0.436 0.540
S 0.901 0.892 0.596
N 0.734 0.231 0.756
N 0.367 0.114 0.803
N 0.495 0.484 0.824
N 0.622 0.857 0.821
N 0.237 0.733 0.768
N 0.868 0.609 0.800
N 0.995 0.990 0.842
N 0.119 0.358 0.797
K has 4 to 6 S/N at 2.79–3.55 Å; Ti has 4 S/N at 1.84–2.48 Å; Al has 4 S/N at 1.86–2.38 Å.

The relaxation of K3TiAlS2N2 on the coarser k-mesh, printed by the script:
step   energy/eV  volume/Å³  force/(eV/Å)  pressure/GPa  cycles
   1  -368.02511    785.459        0.1566        -0.033      12
   2  -368.00072    770.686        0.1631         0.676      11
   3   -368.0343    783.717        0.0118         0.034      12

VASP's OSZICAR for K3TiAlS2N2, on the final 3×3×2 k-mesh:
       N       E                     dE             d eps       ncg     rms          rms(c)
DAV:   1    -0.368049972494E+03   -0.36805E+03   -0.70698E+00  4768   0.113E+01    0.395E+00
DAV:   2    -0.368064782626E+03   -0.14810E-01   -0.83472E-01  6280   0.646E+00    0.325E+00
DAV:   3    -0.368045138241E+03    0.19644E-01   -0.12224E-01  6632   0.257E+00    0.234E+00
DAV:   4    -0.368048306056E+03   -0.31678E-02   -0.78432E-02  6368   0.129E+00    0.620E-01
DAV:   5    -0.368044141530E+03    0.41645E-02   -0.20194E-02  6112   0.938E-01    0.325E-01
DAV:   6    -0.368043713031E+03    0.42850E-03   -0.42286E-03  6224   0.444E-01    0.154E-01
DAV:   7    -0.368043681076E+03    0.31954E-04   -0.53665E-04  6128   0.204E-01    0.837E-02
DAV:   8    -0.368043622310E+03    0.58767E-04   -0.17182E-04  5464   0.120E-01    0.353E-02
DAV:   9    -0.368043608375E+03    0.13935E-04   -0.13265E-04  5336   0.610E-02    0.244E-02
DAV:  10    -0.368043599437E+03    0.89372E-05   -0.33047E-05  3568   0.376E-02
   1 F= -.36804360E+03 E0= -.36804360E+03  d E =-.306804E-26

KTi5Al7N14, as DFT relaxed it:
P1; a 6.490, b 6.610, c 13.725, α 91.8, β 100.2, γ 107.6
K 0.921 0.560 0.355
K 0.494 0.648 0.310
Ti 0.428 0.214 0.114
Ti 0.287 0.969 0.462
Ti 0.715 0.586 0.055
Ti 0.551 0.078 0.305
Ti 0.337 0.768 0.016
Ti 0.767 0.993 0.151
Ti 0.428 0.848 0.665
Ti 0.273 0.322 0.914
Ti 0.730 0.277 0.584
Ti 0.349 0.439 0.542
Al 0.121 0.837 0.168
Al 0.168 0.171 0.286
Al 0.035 0.340 0.063
Al 0.697 0.826 0.523
Al 0.947 0.153 0.439
Al 0.861 0.084 0.791
Al 0.145 0.478 0.718
Al 0.585 0.717 0.857
Al 0.204 0.899 0.826
Al 0.090 0.045 0.631
Al 0.641 0.137 0.945
Al 0.509 0.292 0.754
Al 0.920 0.527 0.880
Al 0.805 0.670 0.694
N 0.376 0.737 0.518
N 0.091 0.121 0.141
N 0.234 0.908 0.314
N 0.478 0.298 0.257
N 0.238 0.296 0.416
N 0.373 0.460 0.054
N 0.644 0.085 0.455
N 0.990 0.908 0.490
N 0.040 0.633 0.048
N 0.727 0.270 0.083
N 0.818 0.729 0.180
N 0.438 0.917 0.158
N 0.857 0.117 0.294
N 0.653 0.843 0.999
N 0.326 0.046 0.962
N 0.130 0.774 0.688
N 0.185 0.190 0.771
N 0.547 0.005 0.807
N 0.245 0.621 0.869
N 0.408 0.148 0.611
N 0.605 0.430 0.894
N 0.952 0.252 0.924
N 0.051 0.319 0.582
N 0.777 0.951 0.653
N 0.829 0.385 0.737
N 0.464 0.573 0.711
N 0.886 0.795 0.831
N 0.688 0.537 0.552
K has 3 or 7 N at 2.37–3.24 Å; Ti has 5 or 6 N at 1.78–2.31 Å; Al has 5 or 6 N at 1.86–2.31 Å; Ti–Ti contacts of 2.84–3.02 Å.

The relaxation of KTi5Al7N14 on the coarser k-mesh, printed by the script:
step   energy/eV  volume/Å³  force/(eV/Å)  pressure/GPa  cycles
   1  -588.48149    550.054         0.223        -0.098      12
   2  -588.50355    550.205        0.0276         0.022      11
   3  -588.58337    550.205        0.0886          0.03      12
   4  -588.58612    550.139        0.0106         0.006      12

VASP's OSZICAR for KTi5Al7N14, on the final 4×4×2 k-mesh:
       N       E                     dE             d eps       ncg     rms          rms(c)
DAV:   1    -0.589651297605E+03   -0.58965E+03   -0.13096E+01 15375   0.248E+01    0.791E+00
DAV:   2    -0.588782709752E+03    0.86859E+00   -0.27087E+00 15915   0.192E+01    0.485E+00
DAV:   3    -0.588577434954E+03    0.20527E+00   -0.54269E-01 15255   0.895E+00    0.317E+00
DAV:   4    -0.588610291160E+03   -0.32856E-01   -0.17103E-01 16485   0.394E+00    0.947E-01
DAV:   5    -0.588587401027E+03    0.22890E-01   -0.65087E-02 16125   0.258E+00    0.397E-01
DAV:   6    -0.588585541623E+03    0.18594E-02   -0.17441E-02 16755   0.795E-01    0.322E-01
DAV:   7    -0.588586135367E+03   -0.59374E-03   -0.64910E-03 17085   0.330E-01    0.137E-01
DAV:   8    -0.588586046669E+03    0.88698E-04   -0.54102E-04 16350   0.182E-01    0.138E-01
DAV:   9    -0.588586158438E+03   -0.11177E-03   -0.30224E-04 15660   0.964E-02    0.390E-02
DAV:  10    -0.588586128999E+03    0.29439E-04   -0.26734E-05  9330   0.754E-02    0.176E-02
DAV:  11    -0.588586108455E+03    0.20544E-04   -0.64393E-05 10650   0.506E-02    0.224E-02
DAV:  12    -0.588586119126E+03   -0.10672E-04   -0.13758E-05  7245   0.333E-02
   1 F= -.58858612E+03 E0= -.58858612E+03  d E =-.126170E-44

K2Ti3SN4, as DFT relaxed it:
P21/m; a 10.239, b 6.094, c 10.927, α 90.0, β 105.4, γ 90.0
K 4f 0.656 0.497 0.833
K 2e 0.310 0.250 0.826
K 2e 0.361 0.750 0.594
Ti 4f 0.959 0.004 0.729
Ti 2e 0.240 0.250 0.451
Ti 2e 0.817 0.250 0.128
Ti 2e 0.021 0.750 0.494
Ti 2e 0.005 0.750 0.034
S 2e 0.453 0.250 0.602
S 2e 0.583 0.250 0.086
N 4f 0.126 0.484 0.468
N 2e 0.874 0.250 0.810
N 2e 0.057 0.250 0.680
N 4f 0.908 0.018 0.072
N 2e 0.818 0.750 0.726
N 2e 0.088 0.750 0.706
K has 5 to 7 S/N at 2.66–3.41 Å; Ti has 4 to 6 S/N at 1.82–2.36 Å; Ti–Ti contacts of 2.86–3.00 Å.

The relaxation of K2Ti3SN4 on the coarser k-mesh, printed by the script:
step   energy/eV  volume/Å³  force/(eV/Å)  pressure/GPa  cycles
   1  -479.91841    657.695        0.1425        -0.117      10
   2  -479.87271    670.924        0.1454         -1.17      13
   3   -479.9322     657.23        0.0201         0.115      12

VASP's OSZICAR for K2Ti3SN4, on the final 4×3×2 k-mesh:
       N       E                     dE             d eps       ncg     rms          rms(c)
DAV:   1    -0.480224819473E+03   -0.48022E+03   -0.85564E+00  8528   0.171E+01    0.388E+00
DAV:   2    -0.480017088253E+03    0.20773E+00   -0.10990E+00  8840   0.110E+01    0.194E+00
DAV:   3    -0.480019211907E+03   -0.21237E-02   -0.19793E-01  8944   0.374E+00    0.121E+00
DAV:   4    -0.480023699944E+03   -0.44880E-02   -0.37196E-02  9424   0.139E+00    0.393E-01
DAV:   5    -0.480023319162E+03    0.38078E-03   -0.12293E-02  9224   0.932E-01    0.145E-01
DAV:   6    -0.480023464773E+03   -0.14561E-03   -0.33582E-03  9168   0.355E-01    0.876E-02
DAV:   7    -0.480023494990E+03   -0.30217E-04   -0.76424E-04  9152   0.209E-01    0.420E-02
DAV:   8    -0.480023489833E+03    0.51574E-05   -0.14214E-04  6512   0.933E-02    0.177E-02
DAV:   9    -0.480023489963E+03   -0.13031E-06   -0.47231E-05  4920   0.563E-02
   1 F= -.48002349E+03 E0= -.48002349E+03  d E =-.164773E-33

K2Ti3Al5SN9, as DFT relaxed it:
Cm; a 5.398, b 3.103, c 28.300, α 90.0, β 90.1, γ 90.0
K 2a 0.117 0.500 0.356
K 2a 0.447 0.500 0.100
Ti 2a 0.115 0.500 0.208
Ti 2a 0.432 0.500 0.817
Ti 2a 0.135 0.500 0.725
Al 2a 0.285 0.000 0.537
Al 2a 0.451 0.500 0.451
Al 2a 0.280 0.000 0.005
Al 2a 0.113 0.500 0.919
Al 2a 0.453 0.500 0.624
S 2a 0.448 0.500 0.267
N 2a 0.286 0.000 0.606
N 2a 0.452 0.500 0.519
N 2a 0.284 0.000 0.430
N 2a 0.281 0.000 0.178
N 2a 0.113 0.500 0.025
N 2a 0.280 0.000 0.936
N 2a 0.111 0.500 0.849
N 2a 0.283 0.000 0.771
N 2a 0.454 0.500 0.693
K has 6 S/N at 2.74–3.10 Å; Ti has 6 S/N at 1.95–2.46 Å; Al has 4 N at 1.86–1.96 Å.

The relaxation of K2Ti3Al5SN9 on the coarser k-mesh, printed by the script:
step   energy/eV  volume/Å³  force/(eV/Å)  pressure/GPa  cycles
   1  -212.91444     236.67        0.1643         0.151      58
   2  -212.91694    237.045        0.0284        -0.038      16
   3  -212.91697     236.96        0.0081         0.017      15
   4  -212.91738     236.96        0.0658        -0.092      58
   5  -212.91594    236.757        0.0555         0.084      16
   6  -212.91648    236.858        0.0281         0.057      17
   7  -212.91658    236.984         0.009        -0.005      17

VASP's OSZICAR for K2Ti3Al5SN9, on the final 12×12×2 k-mesh:
DAV:  31    -0.213769014720E+03    0.15188E+00   -0.70296E-02 26740   0.235E+00    0.270E+00
DAV:  32    -0.213561783191E+03    0.20723E+00   -0.56165E-02 26230   0.288E+00    0.248E+00
DAV:  33    -0.213394782185E+03    0.16700E+00   -0.85442E-02 26460   0.340E+00    0.230E+00
DAV:  34    -0.213357521886E+03    0.37260E-01   -0.62124E-02 24730   0.142E+00    0.230E+00
DAV:  35    -0.213298517799E+03    0.59004E-01   -0.12008E-02 25690   0.105E+00    0.217E+00
DAV:  36    -0.213253804562E+03    0.44713E-01   -0.11587E-02 26580   0.855E-01    0.201E+00
DAV:  37    -0.213223892034E+03    0.29913E-01   -0.21836E-02 26320   0.171E+00    0.161E+00
DAV:  38    -0.213109458207E+03    0.11443E+00   -0.45340E-02 26490   0.284E+00    0.114E+00
DAV:  39    -0.213054577388E+03    0.54881E-01   -0.50684E-02 25070   0.152E+00    0.108E+00
DAV:  40    -0.213034399404E+03    0.20178E-01   -0.15261E-02 25230   0.755E-01    0.987E-01
DAV:  41    -0.213022709283E+03    0.11690E-01   -0.32290E-03 25960   0.451E-01    0.928E-01
DAV:  42    -0.213023225062E+03   -0.51578E-03   -0.15176E-03 22410   0.181E-01    0.945E-01
DAV:  43    -0.213032225639E+03   -0.90006E-02   -0.16101E-04 24290   0.256E-01    0.982E-01
DAV:  44    -0.213015632792E+03    0.16593E-01   -0.57945E-04 26030   0.543E-01    0.926E-01
DAV:  45    -0.213002556112E+03    0.13077E-01   -0.25199E-03 27000   0.529E-01    0.870E-01
DAV:  46    -0.212982148740E+03    0.20407E-01   -0.43980E-03 26730   0.787E-01    0.735E-01
DAV:  47    -0.212954820292E+03    0.27328E-01   -0.21433E-02 25690   0.175E+00    0.590E-01
DAV:  48    -0.212954641684E+03    0.17861E-03   -0.12422E-02 24410   0.502E-01    0.557E-01
DAV:  49    -0.212942114891E+03    0.12527E-01   -0.48316E-03 27090   0.914E-01    0.369E-01
DAV:  50    -0.212935638603E+03    0.64763E-02   -0.63859E-03 26310   0.801E-01    0.289E-01
DAV:  51    -0.212935955612E+03   -0.31701E-03   -0.35237E-03 22760   0.262E-01    0.298E-01
DAV:  52    -0.212935746200E+03    0.20941E-03   -0.84452E-04 26490   0.237E-01    0.316E-01
DAV:  53    -0.212935034931E+03    0.71127E-03   -0.39292E-04 25500   0.130E-01    0.305E-01
DAV:  54    -0.212935148569E+03   -0.11364E-03   -0.75436E-05 21300   0.530E-02    0.308E-01
DAV:  55    -0.212935065322E+03    0.83247E-04   -0.18055E-04 20530   0.977E-02    0.314E-01
DAV:  56    -0.212933625049E+03    0.14403E-02   -0.21591E-04 24410   0.187E-01    0.276E-01
DAV:  57    -0.212930325090E+03    0.33000E-02   -0.42539E-03 27080   0.882E-01    0.308E-01
DAV:  58    -0.212925938299E+03    0.43868E-02   -0.43529E-03 26630   0.707E-01    0.259E-01
DAV:  59    -0.212926405133E+03   -0.46683E-03   -0.29313E-03 24790   0.294E-01    0.272E-01
DAV:  60    -0.212926626564E+03   -0.22143E-03   -0.68246E-04 26200   0.348E-01    0.274E-01
DAV:  61    -0.212926447631E+03    0.17893E-03   -0.61875E-04 24150   0.214E-01    0.314E-01
DAV:  62    -0.212926109774E+03    0.33786E-03   -0.70336E-04 26440   0.405E-01    0.319E-01
DAV:  63    -0.212926227714E+03   -0.11794E-03   -0.55097E-04 24060   0.104E-01    0.330E-01
DAV:  64    -0.212926207431E+03    0.20283E-04   -0.39184E-05 22170   0.444E-02    0.329E-01
DAV:  65    -0.212926216206E+03   -0.87743E-05   -0.25654E-06 11680   0.222E-02    0.331E-01
DAV:  66    -0.212926099700E+03    0.11651E-03   -0.10303E-04 24270   0.677E-02    0.342E-01
DAV:  67    -0.212926101415E+03   -0.17143E-05   -0.15866E-04 23750   0.141E-01    0.346E-01
DAV:  68    -0.212926197001E+03   -0.95586E-04   -0.11277E-04 22040   0.522E-02    0.353E-01
DAV:  69    -0.212926228385E+03   -0.31384E-04   -0.52231E-06 11210   0.306E-02    0.353E-01
DAV:  70    -0.212926000636E+03    0.22775E-03   -0.60686E-05 20290   0.624E-02    0.335E-01
DAV:  71    -0.212925049806E+03    0.95083E-03   -0.35055E-04 22780   0.130E-01    0.280E-01
DAV:  72    -0.212924496304E+03    0.55350E-03   -0.48056E-04 25870   0.167E-01    0.230E-01
DAV:  73    -0.212922910502E+03    0.15858E-02   -0.92280E-04 22310   0.262E-01    0.169E-01
DAV:  74    -0.212922440123E+03    0.47038E-03   -0.72024E-04 25800   0.152E-01    0.152E-01
DAV:  75    -0.212922090314E+03    0.34981E-03   -0.18558E-04 25500   0.107E-01    0.145E-01
DAV:  76    -0.212922567413E+03   -0.47710E-03   -0.15982E-04 22380   0.141E-01    0.158E-01
DAV:  77    -0.212920803047E+03    0.17644E-02   -0.26908E-03 24780   0.589E-01    0.139E-01
DAV:  78    -0.212920955836E+03   -0.15279E-03   -0.30430E-03 25920   0.367E-01    0.187E-01
DAV:  79    -0.212921253890E+03   -0.29805E-03   -0.10194E-03 25830   0.187E-01    0.219E-01
DAV:  80    -0.212921249789E+03    0.41002E-05   -0.18741E-04 24150   0.945E-02    0.208E-01
DAV:  81    -0.212921276932E+03   -0.27142E-04   -0.72365E-05 23340   0.888E-02    0.192E-01
DAV:  82    -0.212921070786E+03    0.20615E-03   -0.85090E-05 22910   0.967E-02    0.168E-01
DAV:  83    -0.212920845150E+03    0.22564E-03   -0.16877E-04 26220   0.117E-01    0.130E-01
DAV:  84    -0.212920690233E+03    0.15492E-03   -0.23232E-04 24650   0.125E-01    0.916E-02
DAV:  85    -0.212920650550E+03    0.39684E-04   -0.19908E-04 24440   0.788E-02    0.639E-02
DAV:  86    -0.212920636927E+03    0.13622E-04   -0.32486E-05 19970   0.482E-02    0.499E-02
DAV:  87    -0.212920637821E+03   -0.89332E-06   -0.80125E-05 24670   0.794E-02    0.293E-02
DAV:  88    -0.212920626059E+03    0.11762E-04   -0.32722E-05 19040   0.610E-02    0.298E-02
DAV:  89    -0.212920621416E+03    0.46427E-05   -0.55459E-06 12820   0.289E-02
   1 F= -.21292062E+03 E0= -.21291659E+03  d E =-.806408E-02

KTi2N3, as DFT relaxed it:
I4/mmm; a 3.888, b 3.888, c 10.048, α 90.0, β 90.0, γ 90.0
K 2a 0.000 0.000 0.000
Ti 4e 0.500 0.500 0.816
N 4d 0.500 0.000 0.750
N 2b 0.500 0.500 0.000
K has 12 N at 2.75–3.18 Å; Ti has 5 N at 1.85–2.05 Å.

The relaxation of KTi2N3 on the coarser k-mesh, printed by the script:
step  energy/eV  volume/Å³  force/(eV/Å)  pressure/GPa  cycles
   1  -74.01917     76.174        0.2163        -0.587       9
   2  -74.02099     75.963        0.0057         -0.01      11

VASP's OSZICAR for KTi2N3, on the final 6×6×5 k-mesh:
       N       E                     dE             d eps       ncg     rms          rms(c)
DAV:   1    -0.749359460876E+02   -0.74936E+02   -0.19829E+00  8144   0.385E+01    0.608E+00
DAV:   2    -0.742049790930E+02    0.73097E+00   -0.19549E+00  8344   0.302E+01    0.323E+00
DAV:   3    -0.740244376282E+02    0.18054E+00   -0.28219E-01  8320   0.125E+01    0.559E-01
DAV:   4    -0.740237578990E+02    0.67973E-03   -0.27322E-02  7928   0.142E+00    0.478E-01
DAV:   5    -0.740239871686E+02   -0.22927E-03   -0.21149E-03  8792   0.651E-01    0.270E-01
DAV:   6    -0.740241431943E+02   -0.15603E-03   -0.37056E-04  8024   0.426E-01    0.578E-02
DAV:   7    -0.740240910193E+02    0.52175E-04   -0.50743E-05  8248   0.164E-01    0.623E-03
DAV:   8    -0.740240917932E+02   -0.77388E-06   -0.16833E-05  7888   0.410E-02
   1 F= -.74024092E+02 E0= -.74024092E+02  d E =-.780141E-28

Ti8N9, as DFT relaxed it:
I4/mmm; a 8.928, b 8.928, c 4.160, α 90.0, β 90.0, γ 90.0
Ti 8j 0.178 0.500 0.000
Ti 8h 0.343 0.343 0.500
N 8h 0.828 0.172 0.500
N 8i 0.000 0.666 0.000
N 2a 0.000 0.000 0.000
Ti has 6 N at 1.98–2.18 Å; Ti–Ti contacts of 2.80–2.91 Å.

The relaxation of Ti8N9 on the coarser k-mesh, printed by the script:
step   energy/eV  volume/Å³  force/(eV/Å)  pressure/GPa  cycles
   1  -233.29051    165.089         0.075         1.195      16
   2  -233.29624    165.811        0.0094        -0.018      14

VASP's OSZICAR for Ti8N9, on the final 9×5×5 k-mesh:
       N       E                     dE             d eps       ncg     rms          rms(c)
DAV:   1    -0.233533457698E+03   -0.23353E+03   -0.51466E+00 20328   0.243E+01    0.317E+00
DAV:   2    -0.233339177999E+03    0.19428E+00   -0.12741E+00 21160   0.178E+01    0.187E+00
DAV:   3    -0.233299333441E+03    0.39845E-01   -0.46953E-01 21904   0.876E+00    0.786E-01
DAV:   4    -0.233300767735E+03   -0.14343E-02   -0.66124E-02 22400   0.281E+00    0.402E-01
DAV:   5    -0.233303650605E+03   -0.28829E-02   -0.22833E-02 22504   0.107E+00    0.148E-01
DAV:   6    -0.233303837094E+03   -0.18649E-03   -0.76193E-03 22040   0.676E-01    0.602E-02
DAV:   7    -0.233304020985E+03   -0.18389E-03   -0.20689E-03 21376   0.307E-01    0.181E-02
DAV:   8    -0.233304089491E+03   -0.68506E-04   -0.74080E-04 16120   0.112E-01    0.423E-03
DAV:   9    -0.233304120681E+03   -0.31190E-04   -0.31297E-04 12744   0.750E-02    0.225E-03
DAV:  10    -0.233304134733E+03   -0.14053E-04   -0.14313E-04 11904   0.496E-02    0.112E-03
DAV:  11    -0.233304141117E+03   -0.63837E-05   -0.66664E-05 11880   0.434E-02    0.569E-04
DAV:  12    -0.233304144231E+03   -0.31135E-05   -0.32615E-05 11880   0.316E-02
   1 F= -.23330414E+03 E0= -.23329439E+03  d E =-.195020E-01

K3AlS3, as DFT relaxed it:
C2/m; a 8.390, b 12.731, c 7.449, α 90.0, β 102.2, γ 90.0
K 4i 0.611 0.000 0.357
K 4h 0.500 0.320 0.500
K 4g 0.500 0.247 0.000
Al 4i 0.834 0.000 0.853
S 4i 0.896 0.000 0.170
S 8j 0.707 0.856 0.728
K has 5 or 6 S at 3.01–3.63 Å; Al has 4 S at 2.22–2.31 Å.

The relaxation of K3AlS3 on the coarser k-mesh, printed by the script:
step   energy/eV  volume/Å³  force/(eV/Å)  pressure/GPa  cycles
   1  -130.25665    400.902         0.051        -0.634      11
   2  -130.27972    392.934        0.0519        -0.167      12
   3  -130.28792    388.854        0.0083         0.064      11

VASP's OSZICAR for K3AlS3, on the final 3×4×4 k-mesh:
       N       E                     dE             d eps       ncg     rms          rms(c)
DAV:   1    -0.130309483744E+03   -0.13031E+03   -0.27520E+00  2688   0.855E+00    0.338E+00
DAV:   2    -0.130291802907E+03    0.17681E-01   -0.22800E-01  3928   0.349E+00    0.229E+00
DAV:   3    -0.130285938107E+03    0.58648E-02   -0.46561E-02  3464   0.808E-01    0.130E+00
DAV:   4    -0.130288436024E+03   -0.24979E-02   -0.15326E-02  3760   0.456E-01    0.439E-01
DAV:   5    -0.130287977166E+03    0.45886E-03   -0.13391E-03  3576   0.173E-01    0.177E-01
DAV:   6    -0.130287978062E+03   -0.89610E-06   -0.72096E-04  3408   0.922E-02    0.715E-02
DAV:   7    -0.130287991876E+03   -0.13814E-04   -0.46275E-05  2720   0.333E-02    0.309E-02
DAV:   8    -0.130287997485E+03   -0.56084E-05   -0.79791E-06  2208   0.143E-02    0.198E-02
DAV:   9    -0.130288004992E+03   -0.75075E-05   -0.20814E-06  1768   0.120E-02    0.415E-03
DAV:  10    -0.130288004379E+03    0.61317E-06   -0.91828E-07  1768   0.120E-02
   1 F= -.13028800E+03 E0= -.13028800E+03  d E =-.427244E-27

K5S3, as DFT relaxed it:
I4/m; a 12.311, b 12.311, c 5.802, α 90.0, β 90.0, γ 90.0
K 8h 0.088 0.786 0.000
K 8h 0.275 0.594 0.000
K 4d 0.000 0.500 0.250
S 8h 0.156 0.654 0.500
S 4e 0.000 0.000 0.315
K has 4 or 6 S at 3.06–3.43 Å; S–S contacts of 2.14 Å.

The relaxation of K5S3 on the coarser k-mesh, printed by the script:
step   energy/eV  volume/Å³  force/(eV/Å)  pressure/GPa  cycles
   1   -148.2936    451.781        0.0233        -0.546       9
   2  -148.31515    442.804         0.016        -0.086      12
   3  -148.31923    439.731        0.0071         0.042      10

VASP's OSZICAR for K5S3, on the final 5×3×3 k-mesh:
       N       E                     dE             d eps       ncg     rms          rms(c)
DAV:   1    -0.148309793592E+03   -0.14831E+03   -0.29598E+00  4136   0.889E+00    0.310E+00
DAV:   2    -0.148322364215E+03   -0.12571E-01   -0.27501E-01  5832   0.315E+00    0.215E+00
DAV:   3    -0.148318445104E+03    0.39191E-02   -0.24326E-02  6128   0.102E+00    0.796E-01
DAV:   4    -0.148317988791E+03    0.45631E-03   -0.76220E-03  5672   0.392E-01    0.300E-01
DAV:   5    -0.148317623013E+03    0.36578E-03   -0.12713E-03  5544   0.219E-01    0.139E-01
DAV:   6    -0.148317692258E+03   -0.69245E-04   -0.13442E-04  5408   0.615E-02    0.465E-02
DAV:   7    -0.148317677366E+03    0.14893E-04   -0.47276E-05  4360   0.312E-02    0.148E-02
DAV:   8    -0.148317674369E+03    0.29965E-05   -0.13894E-05  3704   0.196E-02
   1 F= -.14831767E+03 E0= -.14831767E+03  d E =-.943849E-11
